# Searches of neighbouring compositions: Sr3V5F26

DFT here is VASP in r²SCAN+rVV10. “The potential” is a learned interatomic potential.

SrVF6, as DFT relaxed it:
P21/c; a 7.058, b 8.569, c 9.870, α 90.0, β 132.6, γ 90.0
Sr 4e 0.384 0.442 0.723
V 4e 0.815 0.261 0.694
F 4e 0.504 0.214 0.646
F 4e 0.630 0.370 0.475
F 4e 0.829 0.423 0.811
F 4e 0.108 0.286 0.739
F 4e 0.013 0.871 0.098
F 4e 0.274 0.919 0.437
Sr has 8 F at 2.45–2.63 Å; V has 6 F at 1.77–1.95 Å.

The relaxation of SrVF6 on the coarser k-mesh, printed by the script:
step   energy/eV  volume/Å³  force/(eV/Å)  pressure/GPa  cycles
   1   -324.9834    442.894        0.3574          0.93      26
   2  -324.97341    434.093        0.3661         1.849      17
   3  -325.02083    440.222        0.0701        -0.148      16
   4  -325.02554    439.368        0.0642        -0.056      20
   5  -325.02987    439.652         0.033        -0.049      16

VASP's OSZICAR for SrVF6, on the final 4×3×3 k-mesh:
       N       E                     dE             d eps       ncg     rms          rms(c)
DAV:   1     0.645305869229E+04    0.64531E+04   -0.12664E+05 10208   0.196E+03
DAV:   2     0.887072568908E+03   -0.55660E+04   -0.53359E+04 13168   0.110E+03
DAV:   3    -0.275689599481E+03   -0.11628E+04   -0.10836E+04 17688   0.525E+02
DAV:   4    -0.466443989924E+03   -0.19075E+03   -0.18652E+03 18728   0.282E+02
DAV:   5    -0.486863148872E+03   -0.20419E+02   -0.19947E+02 18808   0.858E+01
DAV:   6    -0.489703605969E+03   -0.28405E+01   -0.27345E+01 18744   0.355E+01    0.481E+01
DAV:   7    -0.333615127951E+03    0.15609E+03   -0.11067E+02 17192   0.715E+01    0.275E+01
DAV:   8    -0.324128670322E+03    0.94865E+01   -0.56488E+01 18184   0.574E+01    0.195E+01
DAV:   9    -0.324800022181E+03   -0.67135E+00   -0.52996E+00 17568   0.225E+01    0.184E+01
DAV:  10    -0.325112348512E+03   -0.31233E+00   -0.23595E+00 17864   0.126E+01    0.109E+01
DAV:  11    -0.325047263773E+03    0.65085E-01   -0.17229E+00 18152   0.209E+01    0.493E+00
DAV:  12    -0.324995909560E+03    0.51354E-01   -0.21066E-01 18120   0.467E+00    0.302E+00
DAV:  13    -0.325060898251E+03   -0.64989E-01   -0.27676E-01 17608   0.596E+00    0.168E+00
DAV:  14    -0.325039649280E+03    0.21249E-01   -0.15627E-01 18104   0.619E+00    0.116E+00
DAV:  15    -0.325030043556E+03    0.96057E-02   -0.39402E-02 18128   0.246E+00    0.509E-01
DAV:  16    -0.325030084567E+03   -0.41011E-04   -0.88105E-03 18080   0.104E+00    0.419E-01
DAV:  17    -0.325030923762E+03   -0.83920E-03   -0.15136E-02 17976   0.103E+00    0.352E-01
DAV:  18    -0.325031372276E+03   -0.44851E-03   -0.60010E-03 18256   0.428E-01    0.135E-01
DAV:  19    -0.325031391173E+03   -0.18897E-04   -0.13450E-03 17928   0.380E-01    0.844E-02
DAV:  20    -0.325031483628E+03   -0.92455E-04   -0.46108E-04 17704   0.154E-01    0.802E-02
DAV:  21    -0.325031466419E+03    0.17209E-04   -0.14822E-04  9960   0.106E-01    0.539E-02
DAV:  22    -0.325031449366E+03    0.17053E-04   -0.18819E-04 15304   0.104E-01    0.259E-02
DAV:  23    -0.325031452027E+03   -0.26615E-05   -0.18362E-05  7872   0.551E-02
   1 F= -.32503145E+03 E0= -.32503145E+03  d E =-.803114E-60  mag=     4.0002

SrV3F14, as DFT relaxed it:
P-1; a 5.383, b 8.479, c 10.536, α 91.1, β 90.0, γ 93.5
Sr 2i 0.234 0.592 0.739
V 2i 0.267 0.773 0.246
V 2i 0.763 0.760 0.493
V 2i 0.765 0.760 0.000
F 2i 0.819 0.438 0.763
F 2i 0.645 0.031 0.731
F 2i 0.967 0.809 0.162
F 2i 0.087 0.770 0.401
F 2i 0.779 0.549 0.474
F 2i 0.744 0.954 0.455
F 2i 0.522 0.259 0.417
F 2i 0.747 0.961 0.998
F 2i 0.760 0.563 0.062
F 2i 0.416 0.292 0.140
F 2i 0.952 0.259 0.088
F 2i 0.055 0.234 0.363
F 2i 0.568 0.712 0.327
F 2i 0.436 0.760 0.092
Sr has 7 F at 2.42–2.53 Å; V has 5 or 6 F at 1.71–2.05 Å, not counting longer bonds.

The relaxation of SrV3F14 on the coarser k-mesh, printed by the script:
step   energy/eV  volume/Å³  force/(eV/Å)  pressure/GPa  cycles
   1  -333.46138    497.294        0.4234         1.081      21
   2  -333.48728    487.413         0.434         1.402      18
   3  -333.52853    479.168        0.1885         0.384      17
   4  -333.53988    482.372        0.1769        -0.362      15
   5  -333.54677     481.97        0.0622        -0.137      16
   6  -333.54991    479.136        0.1069         0.041      14
   7  -333.55184    479.887        0.0168         0.012      15

VASP's OSZICAR for SrV3F14, on the final 4×3×2 k-mesh:
       N       E                     dE             d eps       ncg     rms          rms(c)
DAV:   1     0.820268040078E+04    0.82027E+04   -0.14037E+05 11536   0.204E+03
DAV:   2     0.152549686441E+04   -0.66772E+04   -0.64094E+04 14704   0.119E+03
DAV:   3    -0.142231950667E+03   -0.16677E+04   -0.15405E+04 19928   0.633E+02
DAV:   4    -0.481898195024E+03   -0.33967E+03   -0.32891E+03 20808   0.371E+02
DAV:   5    -0.521803089171E+03   -0.39905E+02   -0.38990E+02 20968   0.117E+02
DAV:   6    -0.527133792591E+03   -0.53307E+01   -0.51590E+01 20800   0.446E+01    0.551E+01
DAV:   7    -0.344670073137E+03    0.18246E+03   -0.12848E+02 19136   0.842E+01    0.317E+01
DAV:   8    -0.332142466413E+03    0.12528E+02   -0.80445E+01 20232   0.698E+01    0.221E+01
DAV:   9    -0.333124273505E+03   -0.98181E+00   -0.96130E+00 19904   0.315E+01    0.208E+01
DAV:  10    -0.333282031111E+03   -0.15776E+00   -0.10960E+00 21056   0.101E+01    0.175E+01
DAV:  11    -0.333703999428E+03   -0.42197E+00   -0.21499E+00 18960   0.234E+01    0.583E+00
DAV:  12    -0.333521027199E+03    0.18297E+00   -0.50485E-01 20520   0.932E+00    0.156E+00
DAV:  13    -0.333535653528E+03   -0.14626E-01   -0.77968E-02 20784   0.274E+00    0.172E+00
DAV:  14    -0.333545077592E+03   -0.94241E-02   -0.14324E-02 20800   0.859E-01    0.120E+00
DAV:  15    -0.333551605685E+03   -0.65281E-02   -0.10935E-02 19376   0.105E+00    0.362E-01
DAV:  16    -0.333551703389E+03   -0.97703E-04   -0.31320E-03 20488   0.553E-01    0.165E-01
DAV:  17    -0.333551699226E+03    0.41624E-05   -0.31233E-04 19456   0.164E-01    0.133E-01
DAV:  18    -0.333551860299E+03   -0.16107E-03   -0.84228E-05 14704   0.111E-01    0.758E-02
DAV:  19    -0.333551878312E+03   -0.18012E-04   -0.15235E-04 13976   0.191E-01    0.282E-02
DAV:  20    -0.333551887635E+03   -0.93234E-05   -0.52161E-05 11936   0.617E-02
   1 F= -.33355189E+03 E0= -.33355189E+03  d E =-.655807E-36  mag=     5.9999

SrV2F10, as DFT relaxed it:
P-1; a 5.700, b 7.486, c 9.174, α 69.6, β 82.5, γ 67.9
Sr 2i 0.779 0.799 0.399
V 2i 0.862 0.828 0.836
V 2i 0.474 0.465 0.248
F 2i 0.636 0.545 0.357
F 2i 0.562 0.199 0.392
F 2i 0.178 0.527 0.368
F 2i 0.998 0.025 0.798
F 2i 0.546 0.019 0.798
F 2i 0.861 0.761 0.036
F 2i 0.621 0.309 0.900
F 2i 0.100 0.153 0.370
F 2i 0.214 0.634 0.852
F 2i 0.708 0.630 0.856
Sr has 8 F at 2.37–2.76 Å; V has 6 F at 1.70–1.97 Å.

The relaxation of SrV2F10 on the coarser k-mesh, printed by the script:
step   energy/eV  volume/Å³  force/(eV/Å)  pressure/GPa  cycles
   1  -248.01814    346.213        0.4179         0.993      22
   2   -248.0213    339.332        0.4246          1.64      14
   3  -248.04582    341.759        0.0979         0.085      15
   4  -248.04244    340.051        0.1477        -0.414      16
   5  -248.05497    340.034        0.0383         0.093      13

VASP's OSZICAR for SrV2F10, on the final 5×4×3 k-mesh:
       N       E                     dE             d eps       ncg     rms          rms(c)
DAV:   1     0.565974664883E+04    0.56597E+04   -0.10256E+05 18544   0.200E+03
DAV:   2     0.909877546280E+03   -0.47499E+04   -0.45585E+04 23780   0.115E+03
DAV:   3    -0.173221149201E+03   -0.10831E+04   -0.10016E+04 32028   0.566E+02
DAV:   4    -0.364588654527E+03   -0.19137E+03   -0.18582E+03 34120   0.318E+02
DAV:   5    -0.384910901593E+03   -0.20322E+02   -0.19755E+02 34088   0.911E+01
DAV:   6    -0.387536900302E+03   -0.26260E+01   -0.25152E+01 34136   0.390E+01    0.473E+01
DAV:   7    -0.255115366713E+03    0.13242E+03   -0.10986E+02 31040   0.812E+01    0.258E+01
DAV:   8    -0.247057246488E+03    0.80581E+01   -0.48514E+01 32720   0.606E+01    0.181E+01
DAV:   9    -0.247768673561E+03   -0.71143E+00   -0.46211E+00 32376   0.227E+01    0.172E+01
DAV:  10    -0.247899371572E+03   -0.13070E+00   -0.93042E-01 34184   0.920E+00    0.125E+01
DAV:  11    -0.248028928419E+03   -0.12956E+00   -0.83461E-01 30600   0.157E+01    0.439E+00
DAV:  12    -0.248030420442E+03   -0.14920E-02   -0.18122E-01 33640   0.467E+00    0.180E+00
DAV:  13    -0.248047399936E+03   -0.16979E-01   -0.33370E-02 33648   0.208E+00    0.126E+00
DAV:  14    -0.248055010709E+03   -0.76108E-02   -0.11226E-02 31800   0.779E-01    0.752E-01
DAV:  15    -0.248054772605E+03    0.23810E-03   -0.42000E-03 32712   0.865E-01    0.191E-01
DAV:  16    -0.248054884144E+03   -0.11154E-03   -0.80144E-04 32632   0.326E-01    0.160E-01
DAV:  17    -0.248054988031E+03   -0.10389E-03   -0.20500E-04 31208   0.138E-01    0.664E-02
DAV:  18    -0.248055030721E+03   -0.42690E-04   -0.46397E-05 20480   0.128E-01    0.451E-02
DAV:  19    -0.248055024376E+03    0.63454E-05   -0.27188E-05 16144   0.151E-01
   1 F= -.24805502E+03 E0= -.24805502E+03  d E =-.338954E-15  mag=     4.0000

Sr2V3F16, as DFT relaxed it:
P-1; a 5.059, b 7.257, c 8.028, α 81.5, β 83.6, γ 79.8
Sr 2i 0.496 0.233 0.635
V 1a 0.000 0.000 0.000
V 2i 0.138 0.325 0.277
F 2i 0.685 0.537 0.606
F 2i 0.952 0.230 0.473
F 2i 0.947 0.178 0.159
F 2i 0.298 0.085 0.904
F 2i 0.815 0.174 0.847
F 2i 0.333 0.370 0.092
F 2i 0.406 0.115 0.354
F 2i 0.859 0.520 0.252
Sr has 8 F at 2.42–2.64 Å; V has 6 F at 1.71–1.96 Å.

The relaxation of Sr2V3F16 on the coarser k-mesh, printed by the script:
step   energy/eV  volume/Å³  force/(eV/Å)  pressure/GPa  cycles
   1  -205.16571    287.989        0.3964         1.052      30
   2  -205.16232    282.261        0.4025         1.621      17
   3   -205.1884    285.861        0.1201        -0.016      16
   4   -205.1929    285.236        0.0785        -0.124      17
   5  -205.19628    285.284        0.0445         0.163      20
   6  -205.19695    285.821        0.0299         0.054      18

VASP's OSZICAR for Sr2V3F16, on the final 5×4×3 k-mesh:
       N       E                     dE             d eps       ncg     rms          rms(c)
DAV:   1     0.428628539517E+04    0.42863E+04   -0.82962E+04 15120   0.196E+03
DAV:   2     0.634026850508E+03   -0.36523E+04   -0.34956E+04 19632   0.112E+03
DAV:   3    -0.184607911855E+03   -0.81863E+03   -0.76553E+03 26264   0.529E+02
DAV:   4    -0.305079257208E+03   -0.12047E+03   -0.11744E+03 27768   0.269E+02
DAV:   5    -0.315546855423E+03   -0.10468E+02   -0.10168E+02 27704   0.846E+01
DAV:   6    -0.316832580168E+03   -0.12857E+01   -0.12226E+01 27776   0.280E+01    0.421E+01
DAV:   7    -0.210055196394E+03    0.10678E+03   -0.86140E+01 24552   0.782E+01    0.229E+01
DAV:   8    -0.204416407989E+03    0.56388E+01   -0.35927E+01 26384   0.566E+01    0.173E+01
DAV:   9    -0.204822973453E+03   -0.40657E+00   -0.34497E+00 26088   0.217E+01    0.160E+01
DAV:  10    -0.204873871858E+03   -0.50898E-01   -0.44953E-01 27712   0.625E+00    0.142E+01
DAV:  11    -0.204865007307E+03    0.88646E-02   -0.20343E+00 24744   0.139E+01    0.419E+00
DAV:  12    -0.205063645533E+03   -0.19864E+00   -0.27919E-01 26328   0.682E+00    0.332E+00
DAV:  13    -0.205111834322E+03   -0.48189E-01   -0.59972E-02 27496   0.303E+00    0.275E+00
DAV:  14    -0.205148965298E+03   -0.37131E-01   -0.14706E-01 26336   0.298E+00    0.211E+00
DAV:  15    -0.205165987379E+03   -0.17022E-01   -0.73507E-02 26952   0.158E+00    0.183E+00
DAV:  16    -0.205182513168E+03   -0.16526E-01   -0.44335E-01 25624   0.393E+00    0.139E+00
DAV:  17    -0.205188630614E+03   -0.61174E-02   -0.40482E-02 26576   0.195E+00    0.109E+00
DAV:  18    -0.205195058581E+03   -0.64280E-02   -0.15321E-01 26104   0.266E+00    0.632E-01
DAV:  19    -0.205197254540E+03   -0.21960E-02   -0.15858E-02 26952   0.134E+00    0.257E-01
DAV:  20    -0.205195607959E+03    0.16466E-02   -0.15050E-02 26464   0.104E+00    0.299E-01
DAV:  21    -0.205197508991E+03   -0.19010E-02   -0.15970E-02 25584   0.822E-01    0.883E-02
DAV:  22    -0.205197205536E+03    0.30345E-03   -0.14710E-03 25936   0.353E-01    0.138E-01
DAV:  23    -0.205197637492E+03   -0.43196E-03   -0.57384E-03 25432   0.477E-01    0.544E-02
DAV:  24    -0.205197665777E+03   -0.28285E-04   -0.31370E-04 25888   0.118E-01    0.363E-02
DAV:  25    -0.205197682834E+03   -0.17057E-04   -0.70835E-05 13760   0.501E-02    0.341E-02
DAV:  26    -0.205197709793E+03   -0.26960E-04   -0.21375E-04 14592   0.703E-02    0.412E-02
DAV:  27    -0.205197732330E+03   -0.22536E-04   -0.69884E-04 22928   0.168E-01    0.172E-02
DAV:  28    -0.205197739135E+03   -0.68053E-05   -0.10656E-04 19856   0.606E-02    0.102E-02
DAV:  29    -0.205197739563E+03   -0.42780E-06   -0.18367E-05 11160   0.326E-02
   1 F= -.20519774E+03 E0= -.20519774E+03  d E =-.103127E-13  mag=     3.0000

The lowest states of the two searches for Sr2V3F16, in the potential:
group  atoms  Å³/atom  meV/atom
P-1       21    13.71       0.0
P-1       42    13.94       2.9
P-1       42    13.94       6.9
P1        42    12.60       8.4
P1        21    12.46       8.9
P1        21    12.76       9.3
P1        42    13.01       9.4
P1        42    12.44       9.6
P-1       42    13.44       9.8
P-1       42    13.37       9.8
P21       42    13.04      10.3
P-1       21    14.72      11.3

The lowest of them:
P-1; a 5.089, b 7.255, c 8.057, α 81.6, β 83.6, γ 79.3
Sr 2i 0.502 0.234 0.636
V 1a 0.000 0.000 0.000
V 2i 0.138 0.324 0.279
F 2i 0.687 0.540 0.604
F 2i 0.950 0.231 0.472
F 2i 0.958 0.174 0.160
F 2i 0.292 0.081 0.902
F 2i 0.805 0.177 0.853
F 2i 0.329 0.371 0.095
F 2i 0.402 0.114 0.356
F 2i 0.860 0.521 0.252
Sr has 8 F at 2.40–2.67 Å; V has 6 F at 1.70–1.95 Å.

The lowest states of the two searches for SrV2F10, in the potential:
group  atoms  Å³/atom  meV/atom
P-1       26    13.32       0.0
Pban      26    15.54       3.7
Pban      26    15.53       3.7
P-1       26    13.32       5.4
P-1       26    15.53       5.6
P2/c      26    15.54       6.8
P2/c      26    15.54       6.8
P-1       26    14.99       8.0
P-1       26    14.87       8.2
P-1       26    14.63       8.4
P-1       13    15.87      10.9
C2/c      26    13.55      11.0

The lowest of them:
P-1; a 5.683, b 7.507, c 9.314, α 70.0, β 82.4, γ 68.0
Sr 2i 0.778 0.796 0.402
V 2i 0.862 0.831 0.829
V 2i 0.474 0.463 0.250
F 2i 0.637 0.545 0.356
F 2i 0.560 0.202 0.393
F 2i 0.180 0.527 0.370
F 2i 0.998 0.027 0.789
F 2i 0.548 0.022 0.789
F 2i 0.856 0.769 0.024
F 2i 0.622 0.316 0.895
F 2i 0.098 0.155 0.372
F 2i 0.213 0.636 0.849
F 2i 0.708 0.633 0.851
Sr has 8 F at 2.37–2.80 Å; V has 6 F at 1.69–1.97 Å.

The lowest states of the two searches for SrVF6, in the potential:
group  atoms  Å³/atom  meV/atom
P21/c     32    13.84       0.0
Cmcm      16    12.99       1.6
Cmcm      16    12.99       1.6
Cc        32    13.28       1.6
Cc        32    13.31       2.4
P-1       24    12.39       3.1
P-1       24    12.39       3.1
Pc        32    13.23       3.1
P31       24    12.41       3.5
Cm        32    13.09       4.5
P-1       16    12.34       5.1
P-1       32    12.36       5.2

The lowest of them:
P21/c; a 6.995, b 8.690, c 9.861, α 90.0, β 132.4, γ 90.0
Sr 4e 0.384 0.445 0.717
V 4e 0.817 0.260 0.693
F 4e 0.509 0.213 0.652
F 4e 0.630 0.374 0.481
F 4e 0.840 0.416 0.817
F 4e 0.111 0.291 0.738
F 4e 0.012 0.875 0.104
F 4e 0.279 0.911 0.444
Sr has 8 F at 2.45–2.64 Å; V has 6 F at 1.76–1.94 Å.

The lowest states of the two searches for Sr3V4F22, in the potential:
group  atoms  Å³/atom  meV/atom
P1        58    13.72       0.0
P1        58    13.68       0.4
P1        58    14.35       0.4
P1        58    14.26       0.4
P1        58    14.26       0.9
P1        58    14.26       1.3
P1        58    13.78       2.8
Cc        58    15.14       4.9
Cc        58    15.18       5.0
C2        58    14.88       5.2
P1        58    15.16       5.5
P1        58    15.14       5.5

The lowest of them:
P1; a 9.488, b 9.588, c 9.793, α 101.3, β 107.3, γ 102.9
Sr 0.528 0.167 0.323
Sr 0.187 0.258 0.610
Sr 0.278 0.463 0.088
Sr 0.449 0.856 0.689
Sr 0.950 0.792 0.534
Sr 0.751 0.497 0.843
V 0.922 0.390 0.252
V 0.434 0.204 0.919
V 0.174 0.944 0.325
V 0.122 0.613 0.802
V 0.636 0.801 0.112
V 0.782 0.088 0.650
V 0.946 0.050 0.014
V 0.519 0.532 0.502
F 0.622 0.979 0.206
F 0.983 0.084 0.678
F 0.211 0.779 0.940
F 0.375 0.117 0.052
F 0.109 0.065 0.188
F 0.997 0.917 0.912
F 0.520 0.818 0.938
F 0.734 0.890 0.567
F 0.047 0.528 0.934
F 0.514 0.374 0.066
F 0.048 0.999 0.430
F 0.108 0.460 0.226
F 0.873 0.181 0.121
F 0.062 0.213 0.995
F 0.930 0.650 0.726
F 0.812 0.904 0.063
F 0.779 0.022 0.832
F 0.022 0.313 0.388
F 0.257 0.267 0.871
F 0.308 0.132 0.441
F 0.332 0.926 0.262
F 0.741 0.323 0.282
F 0.306 0.044 0.744
F 0.823 0.265 0.771
F 0.186 0.709 0.669
F 0.774 0.794 0.277
F 0.291 0.544 0.855
F 0.476 0.698 0.153
F 0.779 0.153 0.491
F 0.825 0.420 0.080
F 0.576 0.114 0.919
F 0.036 0.792 0.192
F 0.955 0.572 0.371
F 0.491 0.311 0.790
F 0.231 0.849 0.466
F 0.034 0.434 0.660
F 0.655 0.628 0.006
F 0.570 0.055 0.594
F 0.427 0.671 0.451
F 0.681 0.602 0.455
F 0.612 0.658 0.697
F 0.420 0.394 0.312
F 0.360 0.452 0.555
F 0.612 0.387 0.564
Sr has 8 or 9 F at 2.36–2.93 Å; V has 6 F at 1.71–2.03 Å.

The lowest states of the two searches for SrV3F14, in the potential:
group  atoms  Å³/atom  meV/atom
P-1       36    13.81       0.0
P21       36    14.02       1.5
P-1       36    14.32       2.6
P-1       36    14.52       3.2
Pc        36    13.64       3.5
P1        18    13.41       4.8
P1        18    13.42       4.8
P1        18    14.83       4.9
P1        36    13.40       6.9
P-1       36    13.49       8.0
P1        36    13.57       8.6
Cm        18    14.09       9.5

The lowest of them:
P-1; a 5.390, b 8.729, c 10.600, α 91.0, β 90.1, γ 94.2
Sr 2i 0.222 0.595 0.743
V 2i 0.260 0.781 0.246
V 2i 0.758 0.759 0.492
V 2i 0.759 0.758 0.003
F 2i 0.826 0.424 0.762
F 2i 0.655 0.028 0.736
F 2i 0.965 0.813 0.159
F 2i 0.075 0.783 0.397
F 2i 0.784 0.558 0.459
F 2i 0.739 0.951 0.469
F 2i 0.521 0.273 0.416
F 2i 0.746 0.952 0.991
F 2i 0.752 0.570 0.069
F 2i 0.423 0.301 0.135
F 2i 0.960 0.263 0.085
F 2i 0.056 0.242 0.367
F 2i 0.554 0.729 0.331
F 2i 0.437 0.765 0.096
Sr has 7 F at 2.42–2.52 Å; V has 6 F at 1.71–2.03 Å.

The lowest states of the two searches for Sr2V5F24, in the potential:
group  atoms  Å³/atom  meV/atom
P1        62    13.57       0.0
P21       62    14.46       0.4
P1        31    13.67       0.7
P-1       62    13.76       1.0
P1        62    13.57       1.1
P21       62    13.99       1.9
P1        62    13.41       2.2
P1        62    14.56       3.3
P1        62    13.89       3.7
P1        62    13.82       3.8
P1        31    13.61       3.8
P1        62    14.11       4.3

The lowest of them:
P1; a 7.102, b 7.762, c 15.841, α 98.9, β 98.3, γ 98.3
Sr 0.933 0.028 0.344
Sr 0.079 0.612 0.170
Sr 0.376 0.461 0.863
Sr 0.547 0.084 0.675
V 0.566 0.759 0.111
V 0.454 0.847 0.412
V 0.280 0.134 0.167
V 0.789 0.532 0.360
V 0.410 0.413 0.485
V 0.049 0.272 0.607
V 0.913 0.330 0.917
V 0.777 0.642 0.669
V 0.202 0.900 0.794
V 0.916 0.902 0.979
F 0.735 0.915 0.058
F 0.614 0.405 0.424
F 0.026 0.750 0.036
F 0.345 0.611 0.438
F 0.073 0.079 0.062
F 0.241 0.280 0.402
F 0.361 0.749 0.304
F 0.528 0.903 0.527
F 0.874 0.328 0.321
F 0.436 0.157 0.264
F 0.410 0.244 0.103
F 0.593 0.043 0.393
F 0.231 0.937 0.418
F 0.397 0.603 0.145
F 0.983 0.396 0.031
F 0.453 0.675 0.002
F 0.102 0.972 0.211
F 0.944 0.674 0.302
F 0.740 0.613 0.116
F 0.696 0.757 0.402
F 0.164 0.321 0.204
F 0.594 0.500 0.277
F 0.381 0.920 0.121
F 0.686 0.884 0.214
F 0.229 0.435 0.561
F 0.109 0.914 0.909
F 0.506 0.261 0.545
F 0.812 0.095 0.939
F 0.568 0.593 0.572
F 0.750 0.759 0.901
F 0.804 0.239 0.807
F 0.147 0.256 0.911
F 0.353 0.762 0.840
F 0.993 0.692 0.758
F 0.898 0.769 0.609
F 0.032 0.529 0.889
F 0.680 0.411 0.927
F 0.861 0.126 0.636
F 0.952 0.586 0.456
F 0.955 0.193 0.495
F 0.638 0.479 0.717
F 0.388 0.105 0.813
F 0.217 0.119 0.612
F 0.026 0.018 0.765
F 0.666 0.819 0.718
F 0.279 0.847 0.692
F 0.884 0.446 0.614
F 0.173 0.381 0.713
Sr has 7 to 9 F at 2.36–2.84 Å; V has 6 F at 1.70–2.03 Å.
